# A search for the first reaction for S52: Sn5PbCO4

Its self-consistent runs, the preliminary ones and those for corrections included. Energies and band edges depend on the cutoff and k-points, and different programs and functionals share no zero
| Program | Functional | Cutoff (eV) | Cell | Å³/atom | k-points | Energy (eV) | Pressure (GPa) | Largest force (eV/Å) |
| --- | --- | --- | --- | --- | --- | --- | --- | --- |
| VASP | r2scan+rvv10 (spin) | 500 | Sn2O4 | 12.091 | 15 | −83.33456 |  | 0.0493 |
| VASP | r2scan+rvv10 | 600 | Sn2O4 | 12.022 | 12 | −83.33614 | −0.017 | 0.0026 |
| VASP | r2scan+rvv10 | 600 | Sn2O4 | 12.022 | 42 | −83.34061 | 0.068 | 0.0047 |
| VASP | r2scan+rvv10 | 600 | O1H2 | 650.000 | 1 | −15.06425 | −0.002 | 0.0013 |
| VASP | r2scan+rvv10 | 600 | O1H2 | 650.000 | 1 | −15.06426 | −0.002 | 0.0012 |
| VASP | r2scan+rvv10 (spin) | 500 | H24O12 | 7.553 | 6 | −189.25167 |  | 0.1471 |
| VASP | r2scan+rvv10 | 600 | H24O12 | 7.623 | 6 | −189.36414 | 0.038 | 0.0126 |
| VASP | r2scan+rvv10 | 600 | H24O12 | 7.623 | 16 | −189.36403 | −0.232 | 0.0126 |
| VASP | r2scan+rvv10 (spin) | 500 | H24O12 | 7.799 | 6 | −189.14530 |  | 0.1302 |
| VASP | r2scan+rvv10 | 600 | H24O12 | 7.701 | 6 | −189.29032 | 0.011 | 0.0062 |
| VASP | r2scan+rvv10 | 600 | H24O12 | 7.701 | 18 | −189.29003 | −0.193 | 0.0065 |
| VASP | r2scan+rvv10 (spin) | 500 | H8O4 | 6.227 | 12 | −63.04217 |  | 0.1829 |
| VASP | r2scan+rvv10 | 600 | H8O4 | 6.065 | 12 | −63.09342 | 0.128 | 0.0228 |
| VASP | r2scan+rvv10 | 600 | H8O4 | 6.065 | 40 | −63.09315 | −0.150 | 0.0230 |
| VASP | r2scan+rvv10 (spin) | 500 | H4C1 | 12.185 | 10 | −24.72816 |  | 0.0042 |
| VASP | r2scan+rvv10 | 600 | H4C1 | 9.029 | 8 | −24.77863 | 0.010 | 0.0042 |
| VASP | r2scan+rvv10 | 600 | H4C1 | 8.974 | 8 | −24.77878 | −0.002 | 0.0001 |
| VASP | r2scan+rvv10 | 600 | H4C1 | 8.974 | 29 | −24.77927 | −0.202 | 0.0008 |
| VASP | r2scan+rvv10 | 600 | C1H4 | 390.000 | 1 | −24.65855 | −0.006 | 0.0013 |
| VASP | r2scan+rvv10 | 600 | C1H4 | 390.000 | 1 | −24.65856 | −0.006 | 0.0012 |
